# A shear to the peak of the stress for S4: Yb2Os3S8O24

Its self-consistent runs, the preliminary ones and those for corrections included. Energies and band edges depend on the program, functional, cutoff and k-points. A gap that is reported also takes in k-points off these meshes. This build of our DFT code has its own zero of energy, so its totals and levels can't be compared with an earlier build's, and its gaps can differ too
| Program | Functional | Cutoff (eV) | Cell | Å³/atom | k-points | Energy (eV) | Band edges on its mesh (eV) | Pressure (GPa) | Largest force (eV/Å) |
| --- | --- | --- | --- | --- | --- | --- | --- | --- | --- |
| Our DFT code | r2scan+rvv10 (spin) | 500 | Yb2Os3S8O24 | 13.864 | 14 | −246.28946 | −5.9329 −5.9230 | 0.167 | 0.5103 |
| Our DFT code | r2scan+rvv10 (spin) | 500 | Yb2Os3S8O24 | 13.815 | 50 | −246.31508 | −5.9370 −5.9319 | −0.004 | 0.0105 |
| Our DFT code | r2scan+rvv10 (spin) | 500 | Yb2Os3S8O24 | 13.815 | 91 | −246.31472 | −5.9297 −5.9269 | −0.003 | 0.0112 |
| Our DFT code | r2scan+rvv10 (spin) | 500 | Yb2Os3S8O24 | 13.815 | 76 | −246.30720 | −5.9282 −5.9243 | 0.089 | 0.0009 |
| Our DFT code | r2scan+rvv10 (spin) | 500 | Yb2Os3S8O24 | 13.953 | 76 | −246.29867 | −5.9419 −5.9385 | −0.310 | 0.0019 |
| Our DFT code | r2scan+rvv10 (spin) | 500 | Yb2Os3S8O24 | 13.953 | 76 | −246.28902 | −5.9377 −5.9343 | −0.454 | 0.0019 |
| Our DFT code | r2scan+rvv10 (spin) | 500 | Yb2Os3S8O24 | 13.953 | 76 | −246.30230 | −5.9519 −5.9491 | −0.232 | 0.0018 |
| Our DFT code | r2scan+rvv10 (spin) | 500 | Yb2Os3S8O24 | 13.815 | 76 | −246.30640 | −5.9255 −5.9218 | 0.070 | 0.0016 |
| Our DFT code | r2scan+rvv10 (spin) | 500 | Yb2Os3S8O24 | 13.815 | 76 | −246.30337 | −5.9136 −5.9088 | 0.195 | 0.0014 |
| Our DFT code | r2scan+rvv10 (spin) | 500 | Yb2Os3S8O24 | 13.852 | 76 | −246.30844 | −5.9293 −5.9256 | 0.000 | 0.0022 |
| Our DFT code | r2scan+rvv10 (spin) | 500 | Yb2Os3S8O24 | 13.963 | 76 | −246.21593 | −5.9098 −5.9044 | 0.040 | 0.0011 |
| Our DFT code | r2scan+rvv10 (spin) | 500 | Yb2Os3S8O24 | 13.987 | 76 | −246.21620 | −5.9116 −5.9063 | 0.005 | 0.0012 |
| Our DFT code | r2scan+rvv10 (spin) | 500 | Yb2Os3S8O24 | 14.168 | 76 | −245.95498 | −5.8899 −5.8847 | 0.022 | 0.0022 |
| Our DFT code | r2scan+rvv10 (spin) | 500 | Yb2Os3S8O24 | 14.200 | 76 | −245.95511 | −5.8929 −5.8877 | 0.011 | 0.0019 |
| Our DFT code | r2scan+rvv10 (spin) | 500 | Yb2Os3S8O24 | 14.205 | 76 | −245.95503 | −5.8931 −5.8880 | −0.000 | 0.0012 |
| Our DFT code | r2scan+rvv10 (spin) | 500 | Yb2Os3S8O24 | 14.423 | 76 | −245.57054 | −5.8711 −5.8684 | −0.076 | 0.0009 |
| Our DFT code | r2scan+rvv10 (spin) | 500 | Yb2Os3S8O24 | 14.413 | 76 | −245.56959 | −5.8626 −5.8604 | 0.044 | 0.0019 |
| Our DFT code | r2scan+rvv10 (spin) | 500 | Yb2Os3S8O24 | 14.431 | 76 | −245.56661 | −5.8696 −5.8668 | −0.019 | 0.0013 |
| Our DFT code | r2scan+rvv10 (spin) | 500 | Yb2Os3S8O24 | 14.423 | 76 | −245.56997 | −5.8609 −5.8587 | 0.028 | 0.0009 |
| Our DFT code | r2scan+rvv10 (spin) | 500 | Yb2Os3S8O24 | 14.427 | 76 | −245.57019 | −5.8602 −5.8581 | 0.020 | 0.0009 |
| Our DFT code | r2scan+rvv10 (spin) | 500 | Yb2Os3S8O24 | 14.441 | 76 | −245.57105 | −5.8568 −5.8550 | −0.002 | 0.0018 |
| Our DFT code | r2scan+rvv10 (spin) | 500 | Yb2Os3S8O24 | 14.678 | 76 | −245.02324 | −5.8463 −5.8461 | −0.333 | 0.0025 |
| Our DFT code | r2scan+rvv10 (spin) | 500 | Yb2Os3S8O24 | 14.510 | 76 | −245.02918 | −5.8589 −5.8567 | 0.009 | 0.0008 |
| Our DFT code | r2scan+rvv10 (spin) | 500 | Yb2Os3S8O24 | 14.524 | 76 | −245.03318 | −5.8537 −5.8522 | 0.006 | 0.0018 |
| Our DFT code | r2scan+rvv10 (spin) | 500 | Yb2Os3S8O24 | 14.606 | 76 | −244.29671 |  | −0.123 | 0.0042 |
| Our DFT code | r2scan+rvv10 (spin) | 500 | Yb2Os3S8O24 | 14.554 | 76 | −244.28980 |  | −0.007 | 0.0055 |
| Our DFT code | r2scan+rvv10 (spin) | 500 | Yb2Os3S8O24 | 14.583 | 76 | −244.30571 |  | 0.256 | 0.0026 |
| Our DFT code | r2scan+rvv10 (spin) | 500 | Yb2Os3S8O24 | 14.399 | 76 | −244.48691 | −5.9371 −5.9307 | −0.026 | 0.0085 |
| Our DFT code | r2scan+rvv10 (spin) | 500 | Yb2Os3S8O24 | 14.171 | 76 | −244.52885 | −5.8741 −5.8667 | 0.221 | 0.0056 |
| Our DFT code | r2scan+rvv10 (spin) | 500 | Yb2Os3S8O24 | 14.327 | 76 | −244.54352 | −5.9025 −5.8947 | −0.130 | 0.0069 |
| Our DFT code | r2scan+rvv10 (spin) | 500 | Yb2Os3S8O24 | 14.291 | 76 | −244.54595 | −5.9014 −5.8930 | −0.030 | 0.0037 |
| Our DFT code | r2scan+rvv10 (spin) | 500 | Yb2Os3S8O24 | 14.281 | 76 | −244.54742 | −5.9015 −5.8928 | −0.003 | 0.0054 |
| Our DFT code | r2scan+rvv10 (spin) | 500 | Yb2Os3S8O24 | 14.539 | 76 | −244.68765 |  | 0.011 | 0.0078 |
| Our DFT code | r2scan+rvv10 (spin) | 500 | Yb2Os3S8O24 | 14.569 | 76 | −243.85078 |  | −0.076 | 0.0062 |
| Our DFT code | r2scan+rvv10 (spin) | 500 | Yb2Os3S8O24 | 14.503 | 76 | −243.85713 |  | 0.033 | 0.0082 |
| Our DFT code | r2scan+rvv10 (spin) | 500 | Yb2Os3S8O24 | 14.422 | 76 | −243.86627 |  | 0.121 | 0.0060 |
| Our DFT code | r2scan+rvv10 (spin) | 500 | Yb2Os3S8O24 | 14.490 | 76 | −243.86701 |  | 0.029 | 0.0067 |
| Our DFT code | r2scan+rvv10 (spin) | 500 | Yb2Os3S8O24 | 14.547 | 76 | −244.49507 |  | 0.008 | 0.0069 |
